# Compression and biaxial strain: K2Na5Li19Cu4Ag2Cl32, polymorph F2 (part 1 of 2)

The nominal charges in K2Na5Li19Cu4Ag2Cl32 are K +1, Na +1, Li +1, Cu +1, Ag +1 and Cl -1.

## Compression and biaxial strain of K2Na5Li19Cu4Ag2Cl32, polymorph F2

The elastic constants hold for small strains. These calculations go further, to see how the crystal stiffens under pressure, which of its bonds give way, and what it would cost to hold it to a substrate. They also follow its gap.

This polymorph has several orderings, and the values are for one of them: F2-210, 64 atoms in P1, standing for 75% of the weight at 300 K.

### The set-up

The settings and the unstrained structure are those of the elastic constants: VASP with plane waves up to 600 eV and r²SCAN+rVV10, in a cell of 64 atoms with a 2×2×2 k-mesh. There is no spin polarisation or spin–orbit coupling. Normal stresses first have the finite basis's offset taken off, which the strained cells put at 0.129 GPa, with tension positive, times the unstrained volume over the cell's own. The unstrained cell keeps a stress of -0.010 -0.009 -0.006 0.001 0.003 0.001 GPa, with tension positive and in the order xx, yy, zz, yz, xz, xy. All pressures, stresses and energies here are counted from the unstrained cell's. A gap is the least over the k-mesh and the two k-points at which an earlier k-mesh had its band edges, so an edge that moved elsewhere, or to another k-point that was equivalent before the strain, would be missed. The k-points are in the calculated cell's reciprocal vectors. A relaxation starts from a guess in the open learned potential PET-OMat, as far as that stays near the start, and DFT takes it to forces under 10 meV/Å, or 20 after eight points. One that doesn't get there may end by repeating its best geometry. For each point the listings have VASP's last cycle, its energy in eV and its stress, and then the largest force. The stress is in kbar, in the order xx, yy, zz, xy, yz, zx, and is positive in compression, so a tenth of the mean of the first three is a pressure in GPa. The unstrained cell's last point was:

```
DAV:  14    -0.489396465164E+03    0.40018E-09   -0.21254E-09  2264   0.210E-04
   1 F= -.48939647E+03 E0= -.48939647E+03  d E =-.217055E-55
  in kB      -1.19006    -1.19615    -1.22915    -0.00511    -0.01414    -0.02604
```

The levels, in eV, are:

```
on the mesh  k = 0.0000 0.0000 0.0000  highest filled 3.1125  lowest empty 5.6096
at an edge   k = 0.0000 0.0000 0.0000  highest filled 3.1122  lowest empty 5.6096
```

The gap is 5.6096 − 3.1125 = 2.4971 eV.

### Under pressure

At each pressure the cell and the atoms relax to the least enthalpy, E + PV. The cell keeps its atoms and whatever symmetry it has, so a transition that needs a larger or less symmetric one would not show. Space groups are those found within 0.01 Å.

At a target of 1.00 GPa the points were:

```
point 1
DAV:  14    -0.489294399004E+03   -0.92440E-06   -0.50160E-06  3472   0.940E-03
   1 F= -.48929440E+03 E0= -.48929440E+03  d E =-.150018E-21
  in kB       8.59010     8.36028     8.49279    -0.02520    -0.01510    -0.09281
  largest force 17.6 meV/Å
point 2
DAV:   8    -0.489293342650E+03    0.81893E-06   -0.11982E-05  4424   0.180E-02
   1 F= -.48929334E+03 E0= -.48929334E+03  d E =-.214326E-16
  in kB       8.76879     8.69807     8.67432    -0.03401    -0.01711    -0.01477
  largest force 27.2 meV/Å
point 3
DAV:   8    -0.489292625043E+03    0.13139E-05   -0.82415E-06  4104   0.142E-02
   1 F= -.48929263E+03 E0= -.48929263E+03  d E =-.144150E-14
  in kB       8.85628     8.96759     8.84361     0.02267    -0.01994     0.01059
  largest force 16.3 meV/Å
point 4
DAV:   8    -0.489292301103E+03    0.25993E-05   -0.10537E-05  4416   0.160E-02
   1 F= -.48929230E+03 E0= -.48929230E+03  d E =-.240064E-13
  in kB       8.66489     8.72071     8.68555     0.01987    -0.02049    -0.02899
  largest force 25.6 meV/Å
point 5
DAV:  10    -0.489294550220E+03   -0.28062E-05   -0.31091E-06  3024   0.107E-02
   1 F= -.48929455E+03 E0= -.48929455E+03  d E =-.538416E-13
  in kB       8.66600     8.76033     8.63252     0.02201    -0.01318     0.01052
  largest force 8.8 meV/Å
point 6
DAV:   7    -0.489293741322E+03    0.17896E-05   -0.16518E-05  4904   0.194E-02
   1 F= -.48929374E+03 E0= -.48929374E+03  d E =-.721910E-13
  in kB       8.77732     8.82537     8.75414     0.01024    -0.01740    -0.01570
  largest force 18.3 meV/Å
point 7
DAV:   7    -0.489293438602E+03    0.25456E-05   -0.12708E-05  4328   0.168E-02
   1 F= -.48929344E+03 E0= -.48929344E+03  d E =-.125983E-12
  in kB       8.80084     8.75861     8.77114    -0.02126    -0.00829    -0.04246
  largest force 10.7 meV/Å
point 8
DAV:   7    -0.489294013482E+03   -0.12864E-05   -0.20660E-05  4992   0.180E-02
   1 F= -.48929401E+03 E0= -.48929401E+03  d E =-.285031E-12
  in kB       8.77649     8.67011     8.71128    -0.03282    -0.00359    -0.05423
  largest force 12.0 meV/Å
point 9
DAV:   7    -0.489294384950E+03    0.23764E-05   -0.81591E-06  3760   0.138E-02
   1 F= -.48929438E+03 E0= -.48929438E+03  d E =-.545635E-12
  in kB       8.69843     8.69169     8.66396    -0.00218    -0.01087    -0.03472
  largest force 8.0 meV/Å
```

The last point's cell, positions and forces are:

```
  volume of cell :     1156.84
      direct lattice vectors                 reciprocal lattice vectors
     9.673131459  0.012339343 -0.004261909     0.103409892 -0.028364598 -0.012323476
     2.726511542  9.936802275  0.007697433    -0.000144721  0.100704292 -0.036903196
     2.646590338  4.416752882 12.042397654     0.000036690 -0.000074408  0.083059169

 POSITION                                       TOTAL-FORCE (eV/Angst)
 -----------------------------------------------------------------------------------
      1.42210      1.66670      2.38873         0.000219      0.002776      0.000708
      7.63579      2.63530      1.78471        -0.000869      0.001707     -0.000832
      4.17914      3.52969      1.06213         0.000966     -0.001832     -0.000148
      6.16102      5.66458      3.15765         0.003297     -0.000542     -0.000218
     10.33792      4.47306      0.38255         0.000060      0.001070      0.002209
      2.73943      6.48119      2.45888        -0.003697      0.003878     -0.000880
      8.91272      7.51828      1.78523         0.000864      0.000864     -0.000010
      5.53259      8.51769      1.08590        -0.004871     -0.002079     -0.001339
     11.77893      9.46827      0.31365        -0.000025      0.001595      0.001657
      8.13860      4.91705     11.65676         0.001728      0.000031     -0.001905
      7.45962      7.70387      9.59150        -0.006037     -0.000365     -0.003345
      9.50543      9.87883     11.66760        -0.000099     -0.000167     -0.000823
      4.68970      5.85381     10.88530        -0.000028      0.001852      0.001280
     12.23742     11.82071     10.35075         0.000442     -0.001998     -0.001292
     10.88936      6.79880     10.32807        -0.006857     -0.002126      0.003545
     10.09362      9.61876      8.27594        -0.001402      0.000023     -0.001345
      8.89951      4.77893      8.21267        -0.000338     -0.000742     -0.005022
      8.80419     12.78686      9.59439        -0.000428     -0.001030     -0.000802
      2.61218      3.80120      8.81308         0.000866      0.000939     -0.000821
      4.83294      8.69408      4.75997         0.000877     -0.000110     -0.000194
      6.77806     10.64531      7.15720         0.000471     -0.000006     -0.000609
      3.20205      3.68881      4.82321         0.000947      0.000408     -0.000033
      3.98914      8.74876      8.73096        -0.000543     -0.000197     -0.000243
      6.07286     10.81863     11.01904        -0.000004     -0.000416      0.000205
      8.19244     10.25871      9.53142        -0.000357     -0.000383      0.000101
      6.78646     13.39425     10.96542        -0.000336     -0.000245      0.000538
      4.68339     11.32454      8.86709        -0.000829     -0.000122      0.000703
      4.86864      6.05893      1.12797         0.000669      0.000096     -0.000142
     10.86451     12.18178      8.30380        -0.000056     -0.000816     -0.000315
      6.81581      5.25367      9.55041        -0.000171      0.000045     -0.000019
      4.62795      3.25127      7.36939         0.000179     -0.000524      0.001579
     10.18302     12.37920     11.73768        -0.000094     -0.000025     -0.000961
     10.83609      3.95250      6.67094         0.001103     -0.000731      0.000496
      9.46441      7.17829      8.41752         0.000715      0.000127      0.000462
      7.82263      5.44402      5.63628         0.001492     -0.000902      0.001236
     10.22564      4.31640     10.33915        -0.000153     -0.000090     -0.000137
      4.15475      6.14732      4.63836         0.002860     -0.000443      0.001528
     12.51561      9.66285      6.34325         0.001028     -0.000067      0.000438
     10.33262      6.86236      3.67736         0.000562     -0.001019     -0.000082
      3.23910      6.18496      8.88852         0.000282     -0.000103      0.000519
      6.94881      7.95685      3.23296         0.001261     -0.000204     -0.000161
      5.94578     11.04429      4.55967         0.001062      0.000159     -0.000971
      3.43200      9.08139      2.43243         0.000261     -0.000899     -0.000183
      6.12103      8.12452      7.21808         0.001267      0.000240      0.001667
      9.48081     10.09769      1.91879         0.000691     -0.000503     -0.000835
      5.58649      3.28310      3.12970         0.000461     -0.000330     -0.000703
      3.41094      1.02131      0.98784        -0.000405     -0.000270     -0.000439
      9.09373      9.55872      5.94373         0.001264     -0.001208      0.000078
      9.62781      2.00310      0.33169         0.000205     -0.000006      0.000173
      8.23201      5.05942      1.66980         0.000243     -0.000555      0.000581
      8.82313      7.37318     11.75147         0.000393     -0.000226     -0.000044
      9.23437      2.41598      3.77810         0.000839     -0.000418      0.000449
      5.42377      8.22589     10.95714         0.000047     -0.000055      0.000135
     10.93815      7.04021      0.37262         0.000048     -0.000104     -0.000060
     11.55874      9.33485     10.28376        -0.000446      0.000095      0.000428
      2.17349      4.05567      2.31638         0.001166      0.000258     -0.000596
      6.96001      2.55251      5.61709        -0.000687     -0.000499     -0.000340
     11.42370      6.84831      6.33488         0.000539     -0.000515     -0.000469
      7.56430     10.86104      2.95700         0.000044      0.000117     -0.000225
      9.26400      4.74342      3.86021         0.000029      0.000699      0.000163
      7.88086      7.73114      5.39449         0.000085     -0.000212     -0.000381
     12.91010     11.77132      6.98219        -0.000196     -0.000004     -0.000221
     11.01636      9.61261      4.04678         0.001552      0.005075      0.001814
      5.40792      5.65818      7.09037        -0.002154      0.001033      0.004454
 -----------------------------------------------------------------------------------
    total drift:                               -0.005927      0.040013     -0.003468
```

The levels, in eV, are:

```
on the mesh  k = 0.0000 0.0000 0.5000  highest filled 3.3444  lowest empty 6.0377
on the mesh  k = 0.0000 0.0000 0.0000  highest filled 3.3441  lowest empty 5.9228
at an edge   k = 0.0000 0.0000 0.0000  highest filled 3.3440  lowest empty 5.9227
```

The gap is 5.9227 − 3.3444 = 2.5783 eV.

At a target of 3.00 GPa the points were:

```
point 1
DAV:  11    -0.488634266547E+03   -0.28658E-05   -0.30557E-05  5680   0.346E-02
   1 F= -.48863427E+03 E0= -.48863427E+03  d E =-.168546E-15
  in kB      28.40974    27.92974    28.20419    -0.06055     0.11403    -0.19498
  largest force 37.2 meV/Å
point 2
DAV:  12    -0.488631672837E+03   -0.24464E-06   -0.16926E-05  3704   0.129E-02
   1 F= -.48863167E+03 E0= -.48863167E+03  d E =-.191700E-17
  in kB      28.59025    28.61215    28.54456     0.01167    -0.01552     0.00296
  largest force 25.9 meV/Å
point 3
DAV:  10    -0.488625071164E+03    0.27327E-05   -0.14959E-05  4856   0.216E-02
   1 F= -.48862507E+03 E0= -.48862507E+03  d E =-.682766E-12
  in kB      28.61226    28.70340    28.57967    -0.00498    -0.03764     0.01649
  largest force 14.1 meV/Å
point 4
DAV:   9    -0.488622891138E+03   -0.14908E-05   -0.96667E-06  4104   0.155E-02
   1 F= -.48862289E+03 E0= -.48862289E+03  d E =-.100525E-25
  in kB      28.70819    28.70442    28.69775     0.00557    -0.00664    -0.04487
  largest force 23.3 meV/Å
point 5
DAV:   8    -0.488625371408E+03   -0.56343E-06   -0.50403E-06  3632   0.134E-02
   1 F= -.48862537E+03 E0= -.48862537E+03  d E =-.100910E-23
  in kB      28.63420    28.66404    28.61408    -0.00839    -0.02923    -0.01656
  largest force 6.8 meV/Å
```

The last point's cell, positions and forces are:

```
  volume of cell :     1102.36
      direct lattice vectors                 reciprocal lattice vectors
     9.503806886  0.032118939 -0.007522586     0.105308901 -0.028934144 -0.012479782
     2.699289079  9.817274436  0.016405260    -0.000374628  0.102027222 -0.037671538
     2.605181344  4.378389007 11.832245564     0.000067472 -0.000159855  0.084559108

 POSITION                                       TOTAL-FORCE (eV/Angst)
 -----------------------------------------------------------------------------------
      1.43615      1.61491      2.39924        -0.003012      0.000081     -0.001084
      7.50913      2.60391      1.74858         0.000127     -0.000624      0.002581
      4.10042      3.49614      1.05286         0.001466      0.000459     -0.000121
      6.13005      5.58941      3.14865         0.001623     -0.000805     -0.001900
     10.17174      4.44477      0.36647         0.000117      0.000193      0.000698
      2.71829      6.43630      2.41581         0.001383      0.004820      0.001428
      8.77008      7.45238      1.73209         0.002751     -0.000864      0.002335
      5.43866      8.40845      1.06254        -0.000675     -0.000966      0.002767
     11.55175      9.38944      0.33586        -0.000220     -0.001323      0.000045
      8.00147      4.89097     11.44482        -0.000762     -0.004479      0.000883
      7.33860      7.66694      9.40984        -0.000064     -0.000519      0.000921
      9.35087      9.77880     11.46423        -0.000866      0.003873     -0.003676
      4.60774      5.79803     10.71976        -0.000726     -0.002224      0.002407
     12.04899     11.70354     10.16072         0.002702     -0.000153     -0.001796
     10.69794      6.75504     10.14537        -0.002266      0.006371     -0.000848
      9.98055      9.54757      8.08672         0.000113      0.000446     -0.001073
      8.73591      4.75147      8.03642        -0.000380      0.002454     -0.001097
      8.65046     12.65871      9.42806         0.001129      0.002735      0.001954
      2.55268      3.76684      8.67778         0.003288     -0.003467      0.002210
      4.75268      8.58605      4.71298        -0.000858      0.000113      0.000925
      6.65718     10.53628      7.03487        -0.003041      0.001238     -0.002063
      3.20120      3.65767      4.76147        -0.000988     -0.001611     -0.005417
      3.93336      8.65009      8.59973         0.000832     -0.000875      0.000537
      5.99668     10.70579     10.83596        -0.000577     -0.000354      0.001129
      8.07423     10.15483      9.35351        -0.000970      0.000107     -0.000013
      6.67905     13.24958     10.78848         0.000256     -0.000889      0.001125
      4.61034     11.20432      8.71831        -0.000897     -0.000264      0.000742
      4.80800      5.97266      1.12922        -0.000146      0.000272     -0.000155
     10.69200     12.07573      8.16269        -0.000101      0.000401      0.000800
      6.69504      5.22403      9.38195         0.000436      0.000754      0.000060
      4.52908      3.21703      7.25202        -0.000593      0.000290      0.001288
     10.01917     12.25205     11.52466         0.000017     -0.000197      0.000426
     10.64854      3.95455      6.50792         0.000764     -0.000392      0.001705
      9.30323      7.12611      8.23395         0.000102      0.001352     -0.000089
      7.68750      5.37886      5.50820         0.001934     -0.000404      0.000118
     10.04819      4.30015     10.13448        -0.000108      0.000364     -0.000460
      4.11893      6.08009      4.54548         0.001706     -0.000961      0.000127
     12.28286      9.54322      6.28120        -0.000421     -0.000004      0.000937
     10.15925      6.84923      3.62186         0.001009      0.000010      0.000909
      3.18958      6.12124      8.74811         0.001041     -0.001123     -0.000414
      6.84332      7.92160      3.16049         0.000252      0.000940     -0.000448
      5.77718     10.93287      4.50140        -0.000691     -0.000790     -0.002845
      3.40527      8.95463      2.39366        -0.000762     -0.001895     -0.000632
      6.03544      8.04791      7.11849         0.000560     -0.000030     -0.000239
      9.35950      9.98156      1.82453        -0.000015      0.000078     -0.000954
      5.48107      3.22245      3.07794        -0.000032     -0.000591     -0.000929
      3.35171      1.02166      0.96715        -0.000255      0.000040     -0.000505
      8.91524      9.51270      5.82884         0.000874     -0.001254     -0.001010
      9.47032      2.00062      0.33729        -0.001105     -0.000400     -0.000526
      8.09956      5.00904      1.66157        -0.000963      0.000110     -0.000752
      8.68075      7.31714     11.53571         0.000764     -0.000265     -0.000351
      9.08060      2.34690      3.73666         0.001161      0.000155      0.000603
      5.33573      8.15165     10.79457        -0.000036     -0.000712      0.000206
     10.76007      6.96679      0.36902        -0.000263      0.000306      0.000494
     11.36755      9.25085     10.11240        -0.000190     -0.000050      0.000290
      2.11094      4.02475      2.32553         0.000957      0.000671     -0.002578
      6.83041      2.55362      5.52634        -0.000537     -0.000375      0.000303
     11.27094      6.78233      6.22158        -0.000224     -0.000016      0.000250
      7.44621     10.68395      2.94389         0.000664     -0.000999      0.000231
      9.23335      4.67069      3.78819         0.000017     -0.000426      0.000402
      7.77125      7.64805      5.30923        -0.000693     -0.000268     -0.000151
     12.70900     11.66441      6.81165        -0.000045      0.000800      0.000246
     10.83380      9.53511      3.98016        -0.000035     -0.000457      0.000262
      5.32335      5.59855      6.96728        -0.004529      0.001596     -0.000217
 -----------------------------------------------------------------------------------
    total drift:                                0.002233      0.015934     -0.004615
```

The levels, in eV, are:

```
on the mesh  k = 0.0000 0.0000 0.5000  highest filled 3.7914  lowest empty 6.5944
on the mesh  k = 0.0000 0.0000 0.0000  highest filled 3.7905  lowest empty 6.4827
at an edge   k = 0.0000 0.0000 0.0000  highest filled 3.7907  lowest empty 6.4827
```

The gap is 6.4827 − 3.7914 = 2.6913 eV.

At a target of 5.00 GPa the points were:

```
point 1
DAV:  17    -0.487569200279E+03    0.81639E-06   -0.11027E-06  2960   0.573E-03
   1 F= -.48756920E+03 E0= -.48756920E+03  d E =-.634880E-25
  in kB      47.96154    47.43976    47.80338    -0.05747     0.19842    -0.20380
  largest force 51.0 meV/Å
point 2
DAV:  13    -0.487561384061E+03    0.70089E-06   -0.19074E-05  4712   0.149E-02
   1 F= -.48756138E+03 E0= -.48756138E+03  d E =-.386441E-17
  in kB      48.50127    48.42770    48.52703    -0.04363    -0.02837    -0.01597
  largest force 30.7 meV/Å
point 3
DAV:  10    -0.487554758550E+03    0.10083E-05   -0.13589E-05  4144   0.174E-02
   1 F= -.48755476E+03 E0= -.48755476E+03  d E =-.350455E-17
  in kB      48.86739    48.85783    48.82991    -0.03727    -0.04587    -0.05519
  largest force 24.9 meV/Å
point 4
DAV:  11    -0.487555983411E+03    0.31562E-06   -0.85522E-06  3520   0.124E-02
   1 F= -.48755598E+03 E0= -.48755598E+03  d E =-.120891E-27
  in kB      48.63150    48.70938    48.56247     0.02113    -0.01345    -0.02589
  largest force 25.4 meV/Å
point 5
DAV:  11    -0.487563059514E+03    0.27789E-06   -0.29063E-06  3016   0.874E-03
   1 F= -.48756306E+03 E0= -.48756306E+03  d E =-.426438E-22
  in kB      48.50003    48.46001    48.45951     0.00459    -0.00359    -0.03298
  largest force 28.8 meV/Å
point 6
DAV:   7    -0.487561784444E+03   -0.24568E-05   -0.29375E-05  5600   0.219E-02
   1 F= -.48756178E+03 E0= -.48756178E+03  d E =-.393823E-21
  in kB      48.54673    48.52554    48.51386    -0.01048    -0.01465    -0.01441
  largest force 16.0 meV/Å
point 7
DAV:  15    -0.487561792127E+03   -0.26573E-05   -0.34288E-06  3168   0.818E-03
   1 F= -.48756179E+03 E0= -.48756179E+03  d E =-.185205E-19
  in kB      48.53524    48.52369    48.51742    -0.01130    -0.01684    -0.01813
  largest force 17.6 meV/Å
point 8
DAV:  10    -0.487557124804E+03   -0.27038E-05   -0.35829E-06  3136   0.924E-03
   1 F= -.48755712E+03 E0= -.48755712E+03  d E =-.744579E-23
  in kB      48.62585    48.59690    48.54208    -0.00178    -0.01367    -0.00925
  largest force 36.0 meV/Å
point 9
DAV:   8    -0.487560542051E+03   -0.12775E-05   -0.12735E-05  4608   0.241E-02
   1 F= -.48756054E+03 E0= -.48756054E+03  d E =-.657068E-20
  in kB      48.57218    48.52603    48.50324    -0.00227    -0.01474    -0.01684
  largest force 31.5 meV/Å
point 10
DAV:   7    -0.487558988762E+03   -0.19146E-06   -0.23671E-05  4512   0.181E-02
   1 F= -.48755899E+03 E0= -.48755899E+03  d E =-.582816E-18
  in kB      48.57638    48.56811    48.53411     0.00382    -0.01407    -0.02060
  largest force 23.9 meV/Å
point 11
DAV:   7    -0.487558301287E+03   -0.70158E-06   -0.12369E-05  3784   0.135E-02
   1 F= -.48755830E+03 E0= -.48755830E+03  d E =-.138991E-17
  in kB      48.59228    48.61083    48.54635     0.00674    -0.00362    -0.03277
  largest force 11.6 meV/Å
```

The last point's cell, positions and forces are:

```
  volume of cell :     1059.59
      direct lattice vectors                 reciprocal lattice vectors
     9.367016066  0.044858194 -0.013374890     0.106880364 -0.029388183 -0.012576800
     2.673984859  9.716504351  0.019565078    -0.000548605  0.103145708 -0.038270188
     2.566264334  4.341397273 11.664134614     0.000123477 -0.000206712  0.085782664

 POSITION                                       TOTAL-FORCE (eV/Angst)
 -----------------------------------------------------------------------------------
      1.42663      1.58504      2.37012         0.002427      0.001402      0.003413
      7.40100      2.58121      1.71617         0.000082     -0.000529      0.000741
      4.04145      3.46647      1.04222        -0.001195     -0.000596      0.000758
      6.08413      5.53453      3.11841        -0.000738      0.001835     -0.000267
     10.01509      4.40130      0.35243         0.001305      0.004752      0.005109
      2.69051      6.38977      2.37744         0.001344      0.002238     -0.001846
      8.65549      7.38277      1.69098         0.000951     -0.000727     -0.001890
      5.37335      8.33344      1.04808        -0.003097     -0.004494     -0.010283
     11.38681      9.30420      0.33499         0.003110      0.001357     -0.006555
      7.89521      4.85463     11.26913        -0.003530     -0.009794     -0.004733
      7.23262      7.61147      9.27443        -0.000683      0.001441      0.003187
      9.21443      9.69716     11.30197         0.001071     -0.000621      0.001569
      4.54446      5.74510     10.58391        -0.001035      0.000801      0.000195
     11.88473     11.59696     10.01370         0.002337     -0.000615     -0.001315
     10.54018      6.70491      9.99574         0.001864     -0.000195      0.001082
      9.86333      9.47683      7.94524         0.001596      0.009196      0.002498
      8.59568      4.73047      7.88671        -0.001493     -0.000096      0.000091
      8.53290     12.54027      9.28743         0.000047      0.000595     -0.000579
      2.49591      3.73742      8.56347         0.000432      0.000430      0.000298
      4.68544      8.49923      4.66468        -0.001304      0.000117      0.000655
      6.54492     10.44534      6.93782        -0.000398     -0.000877      0.001029
      3.19391      3.62658      4.70499        -0.000083     -0.000168      0.000410
      3.87901      8.56829      8.49102        -0.001324     -0.000550      0.000432
      5.92568     10.60022     10.68448        -0.000182     -0.000500     -0.000528
      7.96824     10.06334      9.21103         0.000310     -0.000330      0.000420
      6.59083     13.12188     10.64141         0.000393     -0.000117     -0.000452
      4.53978     11.10212      8.59894         0.000316     -0.000563     -0.000478
      4.75556      5.90695      1.12374        -0.000002     -0.000348     -0.000110
     10.55053     11.97677      8.04510        -0.000291     -0.000008      0.000471
      6.59533      5.18983      9.24527         0.000017      0.000041      0.000763
      4.45063      3.18786      7.16254         0.000930      0.000025      0.000747
      9.88196     12.13916     11.35408         0.000264     -0.000118      0.000315
     10.49890      3.95128      6.37809         0.000405     -0.000689      0.000808
      9.16816      7.07642      8.08826        -0.000454     -0.000186      0.000805
      7.57948      5.31691      5.41157         0.001226     -0.000258      0.001710
      9.90019      4.27852      9.96922         0.000336     -0.000000      0.000157
      4.08019      6.02375      4.45870         0.001403     -0.000074      0.001640
     12.09293      9.44370      6.21699        -0.001380     -0.000573     -0.000276
     10.01619      6.82706      3.57418        -0.000172      0.001088     -0.000522
      3.14483      6.06455      8.63864         0.000352     -0.000301     -0.000130
      6.76012      7.88306      3.10634        -0.000179      0.000021      0.000577
      5.64640     10.83851      4.45497         0.000727     -0.000346      0.000653
      3.38143      8.85442      2.35511        -0.001496      0.000912      0.000767
      5.95638      7.97841      7.03412        -0.000558     -0.000129      0.000390
      9.25984      9.88281      1.75042        -0.000627      0.000390     -0.002116
      5.39528      3.17405      3.02957         0.000824     -0.000374      0.000525
      3.31212      1.02328      0.95353        -0.000286     -0.000831     -0.000176
      8.76481      9.46235      5.73764        -0.000760     -0.000255      0.001421
      9.34098      1.99286      0.33425         0.000269      0.000207      0.000465
      7.99023      4.96546      1.65214        -0.000880     -0.000319     -0.000168
      8.56003      7.26298     11.36093        -0.000074     -0.000231      0.000514
      8.95119      2.29571      3.69343        -0.000298     -0.000004      0.000274
      5.25805      8.07896     10.65949         0.000047     -0.000753      0.000030
     10.61499      6.89907      0.36177         0.000126     -0.000239     -0.000702
     11.20209      9.17276      9.97289         0.000088     -0.000348      0.000602
      2.06289      3.99581      2.32075         0.000582     -0.000454      0.000535
      6.72227      2.54595      5.44964        -0.000597      0.000117      0.000080
     11.14260      6.72539      6.12872        -0.000103     -0.000583      0.000220
      7.35648     10.52426      2.94184        -0.000264     -0.000374      0.000074
      9.20947      4.60891      3.73783         0.000304     -0.000063     -0.000971
      7.67865      7.56832      5.25063         0.000502     -0.001200     -0.000642
     12.54258     11.56893      6.66252        -0.000498     -0.001049     -0.000062
     10.68106      9.45569      3.92161        -0.008550      0.007307     -0.002187
      5.23840      5.54884      6.85686         0.006544     -0.003391      0.000555
 -----------------------------------------------------------------------------------
    total drift:                               -0.039691      0.018815     -0.018319
```

Further known sources of error: the PAW files or their frozen cores.
